# More states and competing phases in DFT: KAsPo3

DFT here is VASP in r²SCAN+rVV10.

S17, as DFT relaxed it:
P1; a 6.712, b 6.831, c 9.406, α 93.9, β 105.2, γ 113.4
K 0.716 0.403 0.318
K 0.197 0.448 0.729
Po 0.107 0.089 0.389
Po 0.894 0.855 0.649
Po 0.987 0.448 0.038
Po 0.468 0.061 0.856
Po 0.482 0.781 0.215
Po 0.797 0.768 0.946
As 0.517 0.147 0.583
As 0.444 0.773 0.495
K has 6 or 7 Po at 3.54–4.05 Å; As has 2 Po at 2.72–2.79 Å; As–As contacts of 2.44 Å; Po–Po contacts of 3.00–3.09 Å.

The relaxation of S17 on the coarser k-mesh, printed by the script:
step   energy/eV  volume/Å³  force/(eV/Å)  pressure/GPa  cycles
   1  -400.94565     388.35        0.2311        -0.182      11
   2  -400.94154    380.631        0.2292         0.183      13
   3  -400.95646    380.361        0.3446        -0.131      11
   4  -400.95692    373.746         0.248         0.065      12
   5  -400.97614    376.146        0.3017         0.176      13
   6   -400.9719    373.558         0.219         -0.05      11
   7   -400.9855    379.143        0.3483        -0.041      11
   8  -400.94272    373.021        0.4924             0      14
   9  -401.00052    375.004        0.2664         -0.03      12
  10  -400.99376    372.974        0.2241         0.094      12
  11  -401.01461    375.687        0.2046        -0.072      11
  12  -401.01995    375.264        0.1356         0.103      11
  13  -401.02473    375.516        0.1274        -0.026      11
  14  -401.02645    374.054           0.1         0.026      12
  15  -401.02876    375.745        0.0415        -0.016      11
  16  -401.02894    374.693        0.0284         0.011      14
  17  -401.02952     374.65        0.0227         0.009      13
  18  -401.02945    374.618        0.0224        -0.012      17
  19   -401.0297    374.376        0.0058         0.053      12
  20    -401.048    374.376        0.0813         0.006      10
  21  -401.03403    381.897        0.0959        -0.344      12
  22  -401.03647    375.319        0.3119        -0.048      12
  23  -401.04664    375.244         0.097        -0.003      14
  24  -401.04456    375.521        0.1756         0.049      12
  25  -401.03282      376.2        0.2323         -0.18      12
  26   -401.0489    376.252        0.1126        -0.039      11
  27  -401.03606    375.697         0.199          0.05      12
  28  -401.04547    374.458        0.2221         0.022      13
  29  -401.04512    374.822        0.1291        -0.044      12
  30   -401.0528    374.964        0.0527         0.037      11
  31  -401.05342    375.422        0.0578        -0.017      12
  32  -401.02161    375.422        0.1171         0.018       9
  33  -401.00973    382.963        0.1239        -0.303      11
  34  -400.95853     374.75        0.4546         -0.24      11
  35  -400.99963    374.587        0.3997         0.213      10
  36   -401.0035    373.699        0.3368         0.118      10
  37  -401.02454    375.587        0.0925        -0.071      11
  38  -401.02151    375.146        0.1641        -0.037      11
  39  -401.01792    371.853        0.1783         0.213      11
  40   -401.0209    374.664        0.1382         0.049      10
  41  -401.01796    374.011        0.1428         0.042      10
  42  -401.01979    374.026        0.1516         0.081      10
  43   -401.0244    372.644        0.1306          0.08      10
  44  -401.01472    375.713        0.1898         0.036      11
  45  -401.02697     373.85        0.0696         0.044      11
  46  -401.02933    374.033        0.0298         0.024      11
  47  -401.02941    374.592        0.0377             0      12
  48  -401.02977     374.45        0.0107         0.011      13

VASP's OSZICAR for S17, on the final 4×4×3 k-mesh:
       N       E                     dE             d eps       ncg     rms          rms(c)
DAV:   1    -0.401042794018E+03   -0.40104E+03   -0.24731E+00  6810   0.144E+01    0.129E+00
DAV:   2    -0.401045776297E+03   -0.29823E-02   -0.18742E-01  8110   0.625E+00    0.709E-01
DAV:   3    -0.401047796696E+03   -0.20204E-02   -0.34154E-02  7460   0.190E+00    0.292E-01
DAV:   4    -0.401048558939E+03   -0.76224E-03   -0.60329E-03  7510   0.116E+00    0.110E-01
DAV:   5    -0.401048675205E+03   -0.11627E-03   -0.11789E-03  7320   0.606E-01    0.435E-02
DAV:   6    -0.401048733067E+03   -0.57862E-04   -0.70347E-04  8340   0.250E-01    0.251E-02
DAV:   7    -0.401048729241E+03    0.38268E-05   -0.53296E-05  6780   0.120E-01    0.114E-02
DAV:   8    -0.401048728726E+03    0.51468E-06   -0.16568E-05  4570   0.660E-02
   1 F= -.40104873E+03 E0= -.40104873E+03  d E =-.212808E-27

S36, as DFT relaxed it:
P1; a 6.331, b 7.740, c 16.521, α 79.2, β 81.6, γ 71.7
K 0.895 0.517 0.010
K 0.860 0.018 0.218
K 0.707 0.076 0.528
K 0.742 0.574 0.707
Po 0.303 0.999 0.401
Po 0.302 0.230 0.151
Po 0.632 0.409 0.333
Po 0.325 0.721 0.071
Po 0.054 0.519 0.327
Po 0.431 0.809 0.240
Po 0.444 0.453 0.900
Po 0.201 0.785 0.641
Po 0.863 0.923 0.846
Po 0.119 0.270 0.576
Po 0.367 0.951 0.824
Po 0.301 0.352 0.739
As 0.677 0.114 0.978
As 0.012 0.614 0.485
As 0.378 0.655 0.492
As 0.299 0.077 0.004
K has 6 to 8 Po at 3.49–4.16 Å; As has 2 or 3 Po at 2.74–3.22 Å; As–As contacts of 2.46 Å; Po–Po contacts of 3.03–3.23 Å.

The relaxation of S36 on the coarser k-mesh, printed by the script:
step   energy/eV  volume/Å³  force/(eV/Å)  pressure/GPa  cycles
   1  -801.39037    773.134        0.3962        -0.278      12
   2  -801.39497    757.763        0.4111          0.18      12
   3   -801.5544    750.509        0.3587         0.233      12
   4   -801.6963    747.752        0.2539         0.342      12
   5  -801.74455    757.977        0.4165        -0.125      12
   6  -801.76626    762.262        0.4048        -0.045      11
   7  -801.69716    763.966        0.5549        -0.154      15
   8  -801.82272     758.42        0.2874        -0.203      13
   9  -801.81489    757.378        0.4055        -0.159      15
  10  -801.86745    757.112        0.3317         -0.02      11
  11  -801.85851    752.101        0.4866        -0.166      12
  12   -801.8925    752.821        0.3345         0.025      13
  13  -801.91828    752.003        0.3295        -0.186      13
  14  -801.85334     746.75        0.4388         0.081      11
  15  -801.93822    751.398        0.3083        -0.063      12
  16  -801.94795    748.085        0.2982         0.092      12
  17   -801.9269    745.821        0.4001        -0.036      12
  18  -801.96311    749.751        0.2778         0.064      13
  19  -801.96118    746.558        0.2894        -0.166      11
  20  -801.99437     747.55         0.133         0.019      12
  21  -801.98325    745.626        0.2579         0.009      11
  22  -802.00003    746.859        0.0694         0.012      12
  23   -801.9989    746.658        0.0964         0.007      12
  24  -802.00179    746.878        0.0658         0.026      12
  25  -802.00324    747.178        0.0631         0.027      12
  26  -802.00515     746.71        0.0275         0.026      12
  27  -802.00551    746.942        0.0473         0.058      16
  28  -802.00616    748.137        0.0222         0.075      11
  29  -802.00559    750.579        0.0341        -0.106      12
  30  -802.00628    748.447        0.0213        -0.025      13
  31  -802.00664    748.447        0.0135         -0.02      14
  32  -802.00669    747.722        0.0114         0.014      14
  33  -801.67308    747.722        0.2721         0.142      12
  34  -801.63265    762.763        0.3009        -0.366      13
  35  -801.69615    754.924        0.3289         0.121      11
  36  -801.64884    759.224        0.4897        -0.056      12
  37  -801.72973    757.943        0.2915        -0.126      11
  38  -801.70758    754.541        0.3571         -0.06      12
  39  -801.71928    750.673        0.5953         0.027      12
  40  -801.72478    749.516        0.3542        -0.015      12
  41  -801.69055    749.488        0.4048         0.072      11
  42  -801.69288    756.272        0.4488         0.056      14
  43  -801.70496     750.31        0.3714         0.111      12
  44  -801.74056    756.232        0.2715        -0.185      13
  45  -801.75347    756.388        0.2301        -0.025      12
  46  -801.75411     749.71        0.2556         0.152      11
  47  -801.73312    747.826        0.4087         0.042      12
  48   -801.7631    756.961        0.3241        -0.124      12
  49  -801.77834    751.045        0.1887        -0.017      12
  50  -801.75646    752.571        0.2885         0.087      11
  51  -801.78036    751.521        0.1871         0.027      10
  52  -801.78706    751.938        0.1314        -0.008      12
  53   -801.7846    753.546        0.1473        -0.021      12
  54  -801.79091    750.726        0.1123         0.018      12
  55  -801.78848    750.735         0.178         0.048      11
  56   -801.7928    753.285        0.0714        -0.054      12
  57  -801.79512    750.833        0.0652         0.048      13
  58  -801.79563    751.391        0.0423          0.01      12
  59  -801.79647    751.909        0.0212         0.031      12
  60  -801.79661    752.801        0.0162        -0.034      13
  61  -801.79674    751.666         0.011         0.003      13

VASP's OSZICAR for S36, on the final 6×5×2 k-mesh:
       N       E                     dE             d eps       ncg     rms          rms(c)
DAV:   1    -0.801833367196E+03   -0.80183E+03   -0.58389E+00 14805   0.195E+01    0.231E+00
DAV:   2    -0.801806828010E+03    0.26539E-01   -0.47947E-01 20460   0.560E+00    0.121E+00
DAV:   3    -0.801807786266E+03   -0.95826E-03   -0.86192E-02 20220   0.206E+00    0.667E-01
DAV:   4    -0.801809483692E+03   -0.16974E-02   -0.16653E-02 19005   0.961E-01    0.207E-01
DAV:   5    -0.801809811948E+03   -0.32826E-03   -0.28882E-03 19950   0.513E-01    0.175E-01
DAV:   6    -0.801809834726E+03   -0.22778E-04   -0.58448E-04 21000   0.190E-01    0.125E-01
DAV:   7    -0.801809812012E+03    0.22714E-04   -0.14665E-04 17640   0.118E-01    0.159E-02
DAV:   8    -0.801809811913E+03    0.99477E-07   -0.30194E-05 16365   0.633E-02
   1 F= -.80180981E+03 E0= -.80179683E+03  d E =-.259612E-01
